# Phonons of BaBr2 in DFT: Ba5MgZnFeAgBr18

Calculated with VASP (r²SCAN+rVV10) and phonopy.

## The displacements

| Run | Atom | Displacement (Å) | Energy above the undisplaced cell (meV) | Restoring force over displacement (eV/Å²) | Electronic steps |
| --- | --- | --- | --- | --- | --- |
| 1 | Br 1 | 0.0128 0.0154 0.0000 | 0.41 | 2.006 | 8 |
| 2 | Br 1 | −0.0128 0.0000 0.0154 | 0.41 | 2.315 | 9 |
| 3 | Br 17 | 0.0128 0.0154 0.0000 | 0.80 | 3.287 | 8 |
| 4 | Br 17 | −0.0128 0.0000 0.0154 | 0.19 | 3.645 | 8 |
| 5 | Ba 33 | 0.0128 0.0154 0.0000 | 0.67 | 3.609 | 8 |
| 6 | Ba 33 | −0.0128 0.0000 0.0154 | 0.75 | 2.895 | 8 |
| 7 | Br 1 | −0.0128 −0.0154 0.0000 | 0.41 | 2.055 | 8 |
| 8 | Br 1 | 0.0128 0.0000 −0.0154 | 0.53 | 2.387 | 9 |
| 9 | Br 17 | −0.0128 −0.0154 0.0000 | 0.52 | 3.293 | 9 |
| 10 | Br 17 | 0.0128 0.0000 −0.0154 | 1.24 | 3.559 | 8 |
| 11 | Ba 33 | −0.0128 −0.0154 0.0000 | 0.77 | 3.580 | 8 |
| 12 | Ba 33 | 0.0128 0.0000 −0.0154 | 0.41 | 2.879 | 8 |

## The run that the report quotes

```
DAV:   2    -0.978411360354E+03   -0.44134E-01   -0.11477E+00   824   0.457E+00    0.180E+00
DAV:   3    -0.978327847178E+03    0.83513E-01   -0.47936E-01   616   0.115E+00    0.450E-01
DAV:   4    -0.978331999732E+03   -0.41526E-02   -0.67573E-02   656   0.661E-01    0.299E-01
DAV:   5    -0.978332056147E+03   -0.56416E-04   -0.29319E-03   640   0.163E-01    0.147E-01
DAV:   6    -0.978331991738E+03    0.64409E-04   -0.15369E-03   664   0.746E-02    0.225E-02
DAV:   7    -0.978332023905E+03   -0.32167E-04   -0.14762E-04   640   0.263E-02    0.111E-02
DAV:   8    -0.978332025276E+03   -0.13709E-05   -0.14243E-05   648   0.117E-02
   1 F= -.97833203E+03 E0= -.97833203E+03  d E =-.141646E-17
```

```
  FREE ENERGIE OF THE ION-ELECTRON SYSTEM (eV)
  ---------------------------------------------------
  free  energy   TOTEN  =      -978.33202528 eV

  energy  without entropy=     -978.33202528  energy(sigma->0) =     -978.33202528
 POSITION                                       TOTAL-FORCE (eV/Angst)
 -----------------------------------------------------------------------------------
     -8.00371      8.63854      6.65296        -0.005944      0.006690      0.003444
     -8.00371      3.70223      6.65296        -0.005944     -0.006690      0.003444
      0.23912      8.63854      6.65296        -0.000642     -0.000845      0.002954
     -8.00371     13.57485      6.65296        -0.000642      0.000845      0.002954
     -0.23912      6.17039      3.27301        -0.000702      0.000000     -0.002531
     -8.48194     11.10670      3.27301         0.000351     -0.000153     -0.002988
     -0.23912     16.04301      3.27301         0.000827      0.000000     -0.004179
     -0.23912     11.10670      3.27301         0.000351      0.000153     -0.002988
     -3.88230      8.63854      8.23599         0.002121      0.002666     -0.001954
     -3.88230      3.70223      8.23599         0.002121     -0.002666     -0.001954
    -12.12512      8.63854      8.23599        -0.000508     -0.000179     -0.002868
     -3.88230     13.57485      8.23599        -0.000508      0.000179     -0.002868
     -4.36053      6.17039      1.68998        -0.001342      0.000000      0.008345
      3.88230     11.10670      1.68998         0.000216      0.000657      0.003710
     -4.36053     16.04301      1.68998         0.001378      0.000000      0.004622
     -4.36053     11.10670      1.68998         0.000216     -0.000657      0.003710
     -5.31808      6.17039      5.66281         0.028086      0.000000     -0.036728
     -5.30531      1.23408      5.64743        -0.010897      0.000320      0.025061
     -5.30531     16.04301      5.64743        -0.011184      0.000000      0.025903
     -5.30531     11.10670      5.64743        -0.010897     -0.000320      0.025061
     -2.93752      8.63854      4.27854         0.004555     -0.007754     -0.022574
     -2.93752      3.70223      4.27854         0.004555      0.007754     -0.022574
     -2.93752     18.51116      4.27854         0.010742      0.000215     -0.025804
     -2.93752     13.57485      4.27854         0.010742     -0.000215     -0.025804
     -9.42672     16.04301      9.24152        -0.010369     -0.000000     -0.026700
     -9.42672     11.10670      9.24152        -0.010851      0.000093     -0.025193
     -9.42672      6.17039      9.24152        -0.012813     -0.000000     -0.024677
     -1.18389     11.10670      9.24152        -0.010851     -0.000093     -0.025193
     -7.05893      8.63854      0.68445         0.011172     -0.000275      0.026242
      1.18389     13.57485      0.68445         0.011172      0.000275      0.026242
      1.18389      8.63854      0.68445         0.010097      0.001766      0.027115
      1.18389      3.70223      0.68445         0.010097     -0.001766      0.027115
     -6.19357      8.63854      3.77438         0.003979     -0.005643     -0.000792
     -6.19357      3.70223      3.77438         0.003979      0.005643     -0.000792
      2.04926      8.63854      3.77438         0.004373     -0.000295     -0.008246
     -6.19357     13.57485      3.77438         0.004373      0.000295     -0.008246
     -2.04926      6.17039      6.15159        -0.015849      0.000000      0.008840
    -10.29208     11.10670      6.15159        -0.003072     -0.001749      0.008992
     -2.04926     16.04301      6.15159        -0.001879      0.000000      0.008096
     -2.04926     11.10670      6.15159        -0.003072      0.001749      0.008992
     -2.07216      8.63854      1.18860         0.005533      0.000448      0.005077
     -2.07216      3.70223      1.18860         0.005533     -0.000448      0.005077
      6.17067      8.63854      1.18860         0.002784     -0.000143      0.006887
     -2.07216     13.57485      1.18860         0.002784      0.000143      0.006887
     -6.17067      6.17039      8.73736        -0.012316      0.000000      0.024276
    -14.41350     11.10670      8.73736        -0.003933      0.001668     -0.007573
     -6.17067     16.04301      8.73736        -0.003990     -0.000000     -0.008250
     -6.17067     11.10670      8.73736        -0.003933     -0.001668     -0.007573
 -----------------------------------------------------------------------------------
    total drift:                               -0.000138      0.000000      0.000204
```

## Frequencies at the wave vectors that the supercell holds, in THz

(−0.250, 0.500, 0.500): 1.08 1.08 1.27 1.27 1.40 1.40 1.44 1.44 1.92 1.92 2.06 2.06 2.28 2.28 2.41 2.41 2.57 2.57 2.63 2.63 2.81 2.81 2.87 2.87 3.22 3.22 3.46 3.46 3.70 3.70 3.98 3.98 4.10 4.10 4.25 4.25

(0.500, 0.000, 0.000): 1.24 1.24 1.50 1.50 1.59 1.59 1.63 1.63 1.96 1.96 2.02 2.02 2.19 2.19 2.41 2.41 2.47 2.47 2.68 2.68 2.76 2.76 2.98 2.98 3.16 3.16 3.31 3.31 3.85 3.85 3.93 3.93 3.98 3.98 4.05 4.05
